# A search for the first reaction for S8: Fe2CN2O

Its self-consistent runs, the preliminary ones and those for corrections included. Energies and band edges depend on the program, functional, cutoff and k-points
| Program | Functional | Cutoff (eV) | Cell | Å³/atom | k-points | Energy (eV) | Pressure (GPa) | Largest force (eV/Å) |
| --- | --- | --- | --- | --- | --- | --- | --- | --- |
| VASP | r2scan+rvv10 (spin) | 500 | N4 | 22.291 | 15 | −36.05273 |  | 0.8849 |
| VASP | r2scan+rvv10 | 600 | N4 | 20.298 | 9 | −36.10098 | 0.019 | 0.0264 |
| VASP | r2scan+rvv10 | 600 | N4 | 20.020 | 9 | −36.10134 | 0.048 | 0.0305 |
| VASP | r2scan+rvv10 | 600 | N4 | 20.020 | 39 | −36.10165 | −0.016 | 0.0299 |
| VASP | r2scan+rvv10 (spin) | 500 | Fe1N1 | 9.249 | 16 | −24.28731 |  | 0.0000 |
| VASP | r2scan+rvv10 (spin) | 600 | Fe1N1 | 9.149 | 47 | −24.37479 | 0.122 | 0.0000 |
| VASP | r2scan+rvv10 (spin) | 600 | Fe1N1 | 9.149 | 47 | −24.37478 | 0.127 | 0.0000 |
| VASP | r2scan+rvv10 (spin) | 500 | Fe1N1 | 9.149 | 84 | −24.30149 |  | 0.0000 |
| VASP | r2scan+rvv10 | 500 | Fe1N1 | 9.149 | 84 | −24.30149 |  | 0.0000 |
| VASP | r2scan+rvv10 (spin) | 500 | Fe2N2 | 9.149 | 144 | −48.42836 |  | 0.0000 |
| VASP | r2scan+rvv10 | 500 | Fe1N1 | 9.149 | 104 | −24.29823 |  | 0.0000 |
| VASP | r2scan+rvv10 (spin) | 500 | Fe2N2 | 9.149 | 144 | −48.59631 |  | 0.0002 |
| VASP | r2scan+rvv10 (spin) | 500 | Fe4N4 | 9.149 | 89 | −97.19384 |  | 0.0000 |
| VASP | r2scan+rvv10 | 500 | Fe1N1 | 9.149 | 119 | −24.29937 |  | 0.0000 |
| VASP | r2scan+rvv10 (spin) | 500 | Fe4N4 | 9.149 | 98 | −97.19507 |  | 0.0007 |
| VASP | r2scan+rvv10 (spin) | 500 | Fe4N4 | 9.149 | 111 | −97.19343 |  | 0.0062 |
| VASP | r2scan+rvv10 | 500 | Fe1N1 | 9.149 | 145 | −24.29866 |  | 0.0000 |
| VASP | r2scan+rvv10 (spin) | 500 | Fe1N1 | 10.441 | 72 | −23.88337 |  | 0.0000 |
| VASP | r2scan+rvv10 (spin) | 500 | Fe2N2 | 10.441 | 100 | −49.00031 |  | 0.0000 |
| VASP | r2scan+rvv10 (spin) | 600 | Fe2N2 | 10.825 | 30 | −49.18834 | −0.010 | 0.0000 |
| VASP | r2scan+rvv10 (spin) | 600 | Fe2N2 | 10.807 | 30 | −49.18868 | 0.009 | 0.0000 |
| VASP | r2scan+rvv10 (spin) | 600 | Fe2N2 | 10.807 | 245 | −49.18965 | 0.109 | 0.0000 |
| VASP | r2scan+rvv10 | 600 | Fe1N1 | 9.149 | 195 | −24.37834 | 0.110 | 0.0000 |
| VASP | r2scan+rvv10 (spin) | 500 | Fe1N1 | 10.808 | 72 | −23.89356 |  | 0.0000 |
| VASP | r2scan+rvv10 (spin) | 500 | Fe2N2 | 10.808 | 100 | −49.03293 |  | 0.0000 |
| VASP | r2scan+rvv10 (spin) | 500 | Fe2N2 | 10.808 | 98 | −48.71783 |  | 1.1766 |
| VASP | r2scan+rvv10 (spin) | 600 | Fe2N2 | 10.903 | 28 | −49.03655 | −0.090 | 0.0397 |
| VASP | r2scan+rvv10 (spin) | 600 | Fe2N2 | 10.903 | 58 | −49.03649 | −0.085 | 0.0393 |
| VASP | r2scan+rvv10 (spin) | 500 | Fe6O8 | 10.751 | 4 | −159.30043 |  | 0.0158 |
| VASP | r2scan+rvv10 (spin) | 600 | Fe6O8 | 10.684 | 8 | −159.68650 | 0.069 | 0.0109 |
| VASP | r2scan+rvv10 | 500 | Fe6O8 | 10.684 | 10 | −150.12414 |  | 0.5144 |
| VASP | r2scan+rvv10 (spin) | 500 | Fe6O8 | 10.684 | 10 | −159.29487 |  | 0.0166 |
| VASP | r2scan+rvv10 (spin) | 500 | Fe6O8 | 10.684 | 18 | −159.90878 |  | 0.4779 |
| VASP | r2scan+rvv10 (spin) | 500 | Fe6O8 | 10.684 | 10 | −160.63191 |  | 0.5366 |
| VASP | r2scan+rvv10 (spin) | 600 | Fe6O8 | 10.342 | 8 | −161.18674 | −0.220 | 0.0021 |
| VASP | r2scan+rvv10 (spin) | 600 | Fe6O8 | 10.342 | 20 | −161.19272 | −0.548 | 0.0293 |
| VASP | r2scan+rvv10 | 600 | N1H3 | 487.500 | 1 | −20.19734 | −0.005 | 0.0042 |
| VASP | r2scan+rvv10 (spin) | 500 | H12N4 | 7.914 | 8 | −82.50638 |  | 0.1259 |
| VASP | r2scan+rvv10 | 600 | H12N4 | 7.282 | 6 | −82.60072 | −0.082 | 0.0177 |
| VASP | r2scan+rvv10 | 600 | H12N4 | 7.282 | 22 | −82.60153 | −0.387 | 0.0177 |
| VASP | r2scan+rvv10 (spin) | 500 | H12N4 | 9.545 | 6 | −82.32498 |  | 0.1513 |
| VASP | r2scan+rvv10 | 600 | H12N4 | 7.247 | 4 | −82.60042 | −0.062 | 0.0246 |
| VASP | r2scan+rvv10 | 600 | H12N4 | 7.211 | 6 | −82.60067 | −0.013 | 0.0100 |
| VASP | r2scan+rvv10 | 600 | H12N4 | 7.211 | 22 | −82.60118 | −0.214 | 0.0098 |
| VASP | r2scan+rvv10 (spin) | 500 | H12N4 | 7.139 | 16 | −82.50115 |  | 0.1268 |
| VASP | r2scan+rvv10 | 600 | H12N4 | 6.924 | 10 | −82.57303 | −0.030 | 0.0196 |
| VASP | r2scan+rvv10 | 600 | H12N4 | 6.924 | 48 | −82.57322 | −0.315 | 0.0190 |
| VASP | r2scan+rvv10 (spin) | 500 | N24C12H24 | 8.917 | 6 | −429.16359 |  | 0.1954 |
| VASP | r2scan+rvv10 | 600 | N24C12H24 | 8.282 | 6 | −429.61122 | 0.008 | 0.0206 |
| VASP | r2scan+rvv10 | 600 | N24C12H24 | 8.282 | 18 | −429.61181 | −0.232 | 0.0204 |
| VASP | r2scan+rvv10 (spin) | 500 | Fe2N2 | 9.892 | 21 | −47.95422 |  | 0.6244 |
| VASP | r2scan+rvv10 (spin) | 600 | Fe2N2 | 9.209 | 24 | −48.27716 | 0.269 | 0.0051 |
| VASP | r2scan+rvv10 (spin) | 600 | Fe2N2 | 9.201 | 24 | −48.27719 | 0.289 | 0.0010 |
| VASP | r2scan+rvv10 (spin) | 500 | Fe2N2 | 9.209 | 64 | −48.10618 |  | 0.1181 |
| VASP | r2scan+rvv10 | 500 | Fe2N2 | 9.209 | 64 | −48.10619 |  | 0.1168 |
| VASP | r2scan+rvv10 (spin) | 500 | Fe2N2 | 9.209 | 64 | −48.10618 |  | 0.1180 |
| VASP | r2scan+rvv10 (spin) | 500 | Fe4N4 | 9.209 | 100 | −96.13787 |  | 0.7965 |
| VASP | r2scan+rvv10 | 500 | Fe2N2 | 9.209 | 76 | −48.10175 |  | 0.2082 |
| VASP | r2scan+rvv10 (spin) | 500 | Fe4N4 | 9.209 | 100 | −96.41500 |  | 0.1872 |
| VASP | r2scan+rvv10 (spin) | 500 | Fe4N4 | 9.209 | 58 | −96.20117 |  | 0.1547 |
| VASP | r2scan+rvv10 | 500 | Fe2N2 | 9.209 | 80 | −48.10076 |  | 0.1528 |
| VASP | r2scan+rvv10 (spin) | 500 | Fe8N8 | 9.209 | 56 | −192.96241 |  | 0.3089 |
| VASP | r2scan+rvv10 (spin) | 500 | Fe2N2 | 10.509 | 64 | −47.64510 |  | 0.3422 |
| VASP | r2scan+rvv10 (spin) | 500 | Fe2N2 | 10.509 | 64 | −48.30857 |  | 1.2241 |
| VASP | r2scan+rvv10 (spin) | 500 | Fe4N4 | 10.509 | 80 | −97.18745 |  | 0.9866 |
| VASP | r2scan+rvv10 (spin) | 500 | Fe2N2 | 10.509 | 64 | −47.64344 |  | 0.3989 |
| VASP | r2scan+rvv10 (spin) | 600 | Fe8N8 | 10.937 | 12 | −196.48118 | 0.028 | 0.0046 |
| VASP | r2scan+rvv10 (spin) | 600 | Fe8N8 | 10.940 | 12 | −196.48316 | 0.067 | 0.0055 |
| VASP | r2scan+rvv10 (spin) | 600 | Fe4N4 | 10.954 | 24 | −98.18368 | 0.075 | 0.0197 |
| VASP | r2scan+rvv10 (spin) | 600 | Fe4N4 | 10.961 | 16 | −98.18805 | −0.026 | 0.0096 |
| VASP | r2scan+rvv10 (spin) | 600 | Fe2N2 | 11.176 | 24 | −48.77610 | 0.001 | 0.0126 |
| VASP | r2scan+rvv10 (spin) | 600 | Fe8N8 | 10.940 | 30 | −196.48268 | −0.023 | 0.0060 |
| VASP | r2scan+rvv10 (spin) | 600 | Fe4N4 | 10.961 | 52 | −98.18451 | −0.018 | 0.0086 |
| VASP | r2scan+rvv10 (spin) | 500 | Fe2N2 | 10.940 | 56 | −47.61835 |  | 0.2284 |
| VASP | r2scan+rvv10 (spin) | 500 | Fe2N2 | 10.940 | 56 | −48.43897 |  | 1.1967 |
| VASP | r2scan+rvv10 (spin) | 500 | Fe4N4 | 10.940 | 72 | −97.27843 |  | 1.0286 |
| VASP | r2scan+rvv10 (spin) | 500 | Fe8N8 | 10.940 | 56 | −195.85544 |  | 0.1720 |
| VASP | r2scan+rvv10 (spin) | 500 | Fe2N2 | 10.940 | 76 | −47.62039 |  | 0.2106 |
| VASP | r2scan+rvv10 (spin) | 500 | Fe4N4 | 10.940 | 72 | −97.87004 |  | 0.2216 |
| VASP | r2scan+rvv10 (spin) | 600 | Fe2N2 | 11.173 | 24 | −48.77828 | −0.015 | 0.0126 |
| VASP | r2scan+rvv10 (spin) | 600 | Fe2N2 | 11.173 | 56 | −48.77708 | −0.053 | 0.0129 |
| VASP | r2scan+rvv10 (spin) | 500 | Fe4O6 | 10.229 | 13 | −111.10627 |  | 0.0813 |
| VASP | r2scan+rvv10 (spin) | 600 | Fe4O6 | 10.246 | 13 | −111.38241 | 0.034 | 0.0098 |
| VASP | r2scan+rvv10 (spin) | 600 | Fe4O6 | 10.246 | 32 | −111.38109 | 0.055 | 0.0086 |
| VASP | r2scan+rvv10 | 500 | Fe4O6 | 10.246 | 16 | −105.29648 |  | 0.7255 |
| VASP | r2scan+rvv10 (spin) | 500 | Fe4O6 | 10.246 | 16 | −111.11300 |  | 0.0346 |
| VASP | r2scan+rvv10 (spin) | 500 | Fe4O6 | 10.246 | 16 | −112.62834 |  | 0.1561 |
| VASP | r2scan+rvv10 (spin) | 500 | Fe4O6 | 10.246 | 16 | −112.04522 |  | 0.2170 |
| VASP | r2scan+rvv10 (spin) | 500 | Fe4O6 | 10.246 | 16 | −111.85768 |  | 0.4342 |
| VASP | r2scan+rvv10 (spin) | 500 | Fe8O12 | 10.246 | 20 | −223.94568 |  | 0.2150 |
| VASP | r2scan+rvv10 (spin) | 500 | Fe8O12 | 10.246 | 20 | −224.32247 |  | 0.3780 |
| VASP | r2scan+rvv10 (spin) | 600 | Fe4O6 | 9.866 | 6 | −113.00784 | 0.116 | 0.0030 |
| VASP | r2scan+rvv10 (spin) | 500 | Fe6O8 | 10.750 | 4 | −159.30087 |  | 0.0316 |
| VASP | r2scan+rvv10 (spin) | 600 | Fe6O8 | 10.683 | 8 | −159.68686 | −0.017 | 0.0126 |
| VASP | r2scan+rvv10 | 500 | Fe6O8 | 10.683 | 10 | −150.12864 |  | 0.5135 |
| VASP | r2scan+rvv10 (spin) | 500 | Fe6O8 | 10.683 | 10 | −159.29549 |  | 0.0145 |
| VASP | r2scan+rvv10 (spin) | 500 | Fe6O8 | 10.683 | 18 | −159.90998 |  | 0.4772 |
| VASP | r2scan+rvv10 (spin) | 500 | Fe6O8 | 10.683 | 10 | −160.63379 |  | 0.5348 |
| VASP | r2scan+rvv10 (spin) | 600 | Fe6O8 | 10.318 | 8 | −161.19085 | −0.052 | 0.0048 |
| VASP | r2scan+rvv10 (spin) | 600 | Fe6O8 | 10.318 | 20 | −161.19172 | −0.028 | 0.0318 |
